# Optical properties: Ta3Al5Te12N2, polymorph S3

The nominal charges in Ta3Al5Te12N2 are Ta +5, Al +3, Te -2 and N -3.

Optical properties of Ta3Al5Te12N2 in polymorph S3
Structure: S3 (P1), 44 atoms
Method: independent electrons in r²SCAN+rVV10, shifted by 0.15 eV to HSE06's gap
Left out: excitons, local fields (not in the ±; a field response has them), transitions that need a phonon, spin–orbit coupling in the spectrum, bands over 21 eV up
Not converged: absorption just above the edge, and so its onset
Not converged with the k-mesh: the permittivity and index


VASP, diagonal of the static dielectric tensor before the shift (principal values and birefringence use the whole tensor)
     E(ev)        X           Y           Z
    0.000000   28.951143   12.052499   12.447065
mean from a separate sum over the same dipoles, which the values below use: 17.51

VASP, HSE06's levels at the band edges (eV)
 k-point     1 :       0.0000    0.0000    0.0000
  band No.  band energies     occupation
    135       4.2898      2.00000
    136       4.4662      2.00000
    137       4.7346      0.00000
    138       5.5085      0.00000
 k-point     5 :       0.0000    0.0000    0.5000
  band No.  band energies     occupation
    135       4.3456      2.00000
    136       4.4351      2.00000
    137       4.7338      0.00000
    138       5.4923      0.00000

Direct transitions in r²SCAN+rVV10, with oscillator strengths f along x, y, z
lowest: 0.122 eV at Γ, (Te p 78% and Ta d 15%) → (Ta d 55% and Te p 35%), f = 0.5975, 0.0063, 0.2331

First and highest prominent peaks of the mean ε₂ below 10 eV
0.52 eV: 10.51, Te p → Ta d 40% and Ta d → Ta d 24%
4.88 eV: 10.88, Te p → Ta d 30% and Te p → Te p 17%

Highest prominent peak of the loss function below 21 eV
18.0 eV: 3.71

Colour of daylight after 10 µm (CIELAB)
after the shift: L* 0, a* 0, b* 0
with no shift: L* 0, a* 0, b* 0

Values (± is the change between k-meshes, and at least the last digit)
Gap in r²SCAN+rVV10 (eV): 0.12
Gap in HSE06 (eV): 0.27 ± 0.03
Least direct gap after the shift (eV): 0.27 ± 0.03
Gap in HSE06 with r²SCAN's spin–orbit change (eV): 0.26 ± 0.03
Mean electronic permittivity after the shift: 14.98 ± 1.00
Most that the missing bands could add to it, by the sum rule: 0.02
Mean permittivity with no shift: 17.51
Energy at which absorption first reaches 1 per µm (eV): 0.31 ± 0.04
Absorption 0.5 eV above the least direct gap (1/µm): 4.0 ± 1.1

Wall time and hardware
Rough PBE steps, only to start the orbitals (for the spectrum), in VASP at 600 eV, 44 atoms of S3 (P1), 8 k-points, 176 bands: 464 s on 16 CPU cores (AMD EPYC)
r²SCAN+rVV10, self-consistent (for the spectrum), in VASP at 600 eV, 44 atoms of S3 (P1), 8 k-points, 176 bands: 861 s on 16 CPU cores (AMD EPYC)
r²SCAN+rVV10, dielectric function at the held density (for the spectrum), in VASP at 600 eV, 44 atoms of S3 (P1), 3 k-points, 512 bands: 412 s on 16 CPU cores (AMD EPYC)
r²SCAN+rVV10, dielectric function at the held density (for the spectrum), in VASP at 600 eV, 44 atoms of S3 (P1), 12 k-points, 512 bands: 1425 s on 16 CPU cores (AMD EPYC)
r²SCAN+rVV10, dipoles at single k-points at the held density (for the spectrum), in VASP at 600 eV, 44 atoms of S3 (P1), 2 k-points, 192 bands: 306 s on 16 CPU cores (AMD EPYC)
Rough PBE steps, only to start the orbitals (for HSE06's gap), in VASP at 500 eV, 44 atoms of S3 (P1), 8 k-points, 176 bands: 220 s on 16 CPU cores (AMD EPYC)
r²SCAN, self-consistent (for HSE06's gap), in VASP at 500 eV, 44 atoms of S3 (P1), 8 k-points, 176 bands: 352 s on 16 CPU cores (AMD EPYC)
r²SCAN, continued with the band edges' points (for HSE06's gap), in VASP at 500 eV, 44 atoms of S3 (P1), 8 k-points, 176 bands: 311 s on 16 CPU cores (AMD EPYC)
HSE06, self-consistent from converged r²SCAN orbitals (for HSE06's gap), in VASP at 500 eV, 44 atoms of S3 (P1), 8 k-points, 160 bands: 6943 s on 16 CPU cores (AMD EPYC)
Rough PBE steps, only to start the orbitals (for the error bar of HSE06's gap), in VASP at 500 eV, 44 atoms of S3 (P1), 4 k-points, 176 bands: 153 s on 16 CPU cores (AMD EPYC)
r²SCAN, self-consistent (for the error bar of HSE06's gap), in VASP at 500 eV, 44 atoms of S3 (P1), 4 k-points, 176 bands: 280 s on 16 CPU cores (AMD EPYC)
r²SCAN, continued with the band edges' points (for the error bar of HSE06's gap), in VASP at 500 eV, 44 atoms of S3 (P1), 4 k-points, 176 bands: 189 s on 16 CPU cores (AMD EPYC)
HSE06, self-consistent from converged r²SCAN orbitals (for the error bar of HSE06's gap), in VASP at 500 eV, 44 atoms of S3 (P1), 4 k-points, 160 bands: 1690 s on 16 CPU cores (AMD EPYC)
Rough PBE steps, only to start the orbitals (for the spin–orbit change), in VASP at 500 eV, 44 atoms of S3 (P1), 2 k-points, 176 bands: 45 s on 16 CPU cores (AMD EPYC)
r²SCAN, self-consistent (for the spin–orbit change), in VASP at 500 eV, 44 atoms of S3 (P1), 2 k-points, 176 bands: 89 s on 16 CPU cores (AMD EPYC)
r²SCAN, continued with the band edges' points (for the spin–orbit change), in VASP at 500 eV, 44 atoms of S3 (P1), 2 k-points, 176 bands: 81 s on 16 CPU cores (AMD EPYC)
Rough PBE steps, only to start the orbitals of spinors (for the spin–orbit change), in VASP at 500 eV, 44 atoms of S3 (P1), 2 k-points, 352 bands: 220 s on 16 CPU cores (AMD EPYC)
r²SCAN with spin–orbit coupling, self-consistent (for the spin–orbit change), in VASP at 500 eV, 44 atoms of S3 (P1), 2 k-points, 352 bands: 763 s on 16 CPU cores (AMD EPYC)
r²SCAN with spin–orbit coupling, continued with the band edges' points (for the spin–orbit change), in VASP at 500 eV, 44 atoms of S3 (P1), 2 k-points, 352 bands: 229 s on 16 CPU cores (AMD EPYC)

Further known sources of error: the limited number of empty bands.
